# Thermal expansion and heat capacity: K3Na7Li8Si6O3F36, polymorph S15

The nominal charges in K3Na7Li8Si6O3F36 are K +1, Na +1, Li +1, Si +4, O -2 and F -1.

Thermal expansion and heat capacity of polymorph S15, from harmonic phonons in the learned potential
| At 300 K | Value | Error bar | The bar covers |
| --- | --- | --- | --- |
| Volume expansion, first order (10⁻⁶/K) | 63.4 | ±28.0 | supercell, mesh and strain; the two theories |
| Volume expansion, quasi-harmonic over volume (10⁻⁶/K) | 91.3 | ±28.2 | the two theories; the fit's range |
| Grüneisen parameter, αBV/Cv | 0.85 | ±0.37 | supercell, mesh and strain; the two theories |
| Cp (J/(K mol of atoms)) | 19.50 | ±0.33 | supercell, mesh and strain; the expansion's bar |
| Vibrational entropy (J/(K mol of atoms)) | 21.12 | ±0.05 | supercell, mesh and strain |
| Static bulk modulus (GPa) | 36.0 | ±0.1 | supercell, mesh and strain |
| Bulk modulus, quasi-harmonic over volume (GPa) | 28.3 | ±0.8 | the fit's range |
| Cp (J/(g K)) | 0.995 | ±0.017 | supercell, mesh and strain; the expansion's bar |
| Debye temperature of the hot limit, from the mean square frequency (K) | 774 | not calculated | nothing |

Linear expansion of S15 at 300 K, to first order (10⁻⁶/K)
| Run | Along a | Along b | Along c | Least principal value | Middle | Greatest |
| --- | --- | --- | --- | --- | --- | --- |
| Main | 22.0 | 19.7 | 23.5 | −1.3 | 18.0 | 46.7 |
| Repeated with other settings | 18.6 | 23.8 | 18.0 | 8.8 | 17.6 | 34.7 |

Against temperature
| T (K) | Volume expansion, first order (10⁻⁶/K) | Volume expansion, quasi-harmonic over volume (10⁻⁶/K) | Cp, first order (J/(g K)) | Bulk modulus, quasi-harmonic over volume (GPa) |
| --- | --- | --- | --- | --- |
| 100 | 36.5 | 44.1 | 0.430 | 33.1 |
| 200 | 54.7 | 70.5 | 0.790 | 30.9 |
| 300 | 63.4 | 91.3 | 0.995 | 28.3 |
| 400 | 67.8 | none | 1.110 | none |
| 600 | 71.6 | none | 1.225 | none |

Sources of the error bar on the first-order volume expansion of S15, added in quadrature
| Source | Arithmetic | Change (10⁻⁶/K) |
| --- | --- | --- |
| supercell, mesh and strain | 61.07 − 63.38 | −2.31 |
| the two theories | 91.29 − 63.38 | 27.91 |

Limits and warnings
No bar covers anharmonicity beyond the quasi-harmonic level or the functional's error.
With the force constants interpolated between the supercell's own wave vectors, S15 has imaginary modes down to 0.53i THz, which are left out of any sum that meets them. At q = (1/2, 0, 0) in the conventional cell's reciprocal axes, interpolation gives 0.53i THz, and a supercell that holds that wave vector gives 0.44i THz. So the structure may distort when cold, and values that hang on the lowest modes are unsure.
In S15 48% of the rms force at 600 K isn't harmonic, so its values at that temperature and above are rough.
For Na in S15 58% of the rms force isn't harmonic at 300 K, so that element's motion is rough from there.
No separate long-range electric term is added to the phonons, so the splitting of longitudinal from transverse optical modes is missing at Γ and rough near it.
Values above room temperature assume that the phase survives.

Wall time and hardware
The relaxation and the phonons at rest, under strain and at each volume, with their tests, in the learned potential, for S15 (63 atoms in the cell): 378 s on one H100 and 20 CPU cores, both shared with up to five other calculations.


The route over volume fits a parabola to the phonons' free energy and entropy. On the same volumes, other polynomials give:
| T (K) | Fit | Volume expansion (10⁻⁶/K) | Bulk modulus (GPa) |
| --- | --- | --- | --- |
| 300 | Parabola, as above | 91.3 | 28.3 |
| 300 | Cubic | 74.8 | 33.2 |
| 300 | Quartic | 61.6 | 39.8 |
So these quasi-harmonic values hang on the fit's order, which no bar covers. The higher orders also follow the noise more, so they
  don't replace the parabola's.